# Phonons of S2 in DFT: TiMn2Se4O2

Calculated with VASP (r²SCAN+rVV10) and phonopy.

## The displacements

| Run | Atom | Displacement (Å) | Energy above the undisplaced cell (meV) | Restoring force over displacement (eV/Å²) | Electronic steps |
| --- | --- | --- | --- | --- | --- |
| 1 | O 1 | 0.0161 0.0119 −0.0000 | 3.70 | 16.850 | 25 |
| 2 | O 1 | −0.0161 0.0119 0.0000 | 2.20 | 9.446 | 25 |
| 3 | O 1 | −0.0038 0.0000 0.0196 | 1.25 | 5.057 | 25 |
| 4 | O 5 | 0.0161 0.0119 −0.0000 | 3.03 | 14.209 | 25 |
| 5 | O 5 | −0.0161 0.0119 0.0000 | 1.75 | 8.500 | 25 |
| 6 | O 5 | −0.0038 0.0000 0.0196 | 1.82 | 9.094 | 25 |
| 7 | Ti 9 | 0.0161 0.0119 −0.0000 | 4.50 | 20.536 | 25 |
| 8 | Ti 9 | −0.0161 0.0119 0.0000 | 4.60 | 25.664 | 25 |
| 9 | Ti 9 | −0.0038 0.0000 0.0196 | 2.14 | 13.960 | 25 |
| 10 | Mn 13 | 0.0161 0.0119 −0.0000 | 1.50 | 7.598 | 25 |
| 11 | Mn 13 | −0.0161 0.0119 0.0000 | 1.23 | 7.292 | 25 |
| 12 | Mn 13 | −0.0038 0.0000 0.0196 | 0.87 | 2.857 | 25 |
| 13 | Mn 15 | 0.0161 0.0119 −0.0000 | 0.79 | 3.360 | 25 |
| 14 | Mn 15 | −0.0161 0.0119 0.0000 | 1.13 | 4.401 | 25 |
| 15 | Mn 15 | −0.0038 0.0000 0.0196 | 1.29 | 5.555 | 26 |
| 16 | Se 21 | 0.0161 0.0119 −0.0000 | 1.63 | 9.005 | 25 |
| 17 | Se 21 | −0.0161 0.0119 0.0000 | 1.21 | 6.251 | 25 |
| 18 | Se 21 | −0.0038 0.0000 0.0196 | 1.21 | 6.897 | 25 |
| 19 | Se 23 | 0.0161 0.0119 −0.0000 | 3.66 | 9.320 | 25 |
| 20 | Se 23 | −0.0161 0.0119 0.0000 | 1.22 | 6.084 | 25 |
| 21 | Se 23 | −0.0038 0.0000 0.0196 | 1.13 | 4.520 | 25 |
| 22 | Se 25 | 0.0161 0.0119 −0.0000 | 2.37 | 9.030 | 25 |
| 23 | Se 25 | −0.0161 0.0119 0.0000 | −0.53 | 3.193 | 25 |
| 24 | Se 25 | −0.0038 0.0000 0.0196 | 0.61 | 5.173 | 25 |
| 25 | Se 29 | 0.0161 0.0119 −0.0000 | 0.83 | 11.273 | 25 |
| 26 | Se 29 | −0.0161 0.0119 0.0000 | 1.03 | 4.362 | 25 |
| 27 | Se 29 | −0.0038 0.0000 0.0196 | 0.79 | 5.004 | 25 |
| 28 | O 1 | −0.0161 −0.0119 0.0000 | 3.38 | 18.239 | 25 |
| 29 | O 1 | 0.0161 −0.0119 −0.0000 | 1.71 | 9.732 | 25 |
| 30 | O 1 | 0.0038 0.0000 −0.0196 | 0.83 | 5.019 | 25 |
| 31 | O 5 | −0.0161 −0.0119 0.0000 | 2.88 | 15.035 | 25 |
| 32 | O 5 | 0.0161 −0.0119 −0.0000 | 1.79 | 8.833 | 26 |
| 33 | O 5 | 0.0038 0.0000 −0.0196 | 1.88 | 9.039 | 25 |
| 34 | Ti 9 | −0.0161 −0.0119 0.0000 | 3.56 | 19.465 | 25 |
| 35 | Ti 9 | 0.0161 −0.0119 −0.0000 | 5.44 | 24.244 | 25 |
| 36 | Ti 9 | 0.0038 0.0000 −0.0196 | 3.52 | 14.016 | 25 |
| 37 | Mn 13 | −0.0161 −0.0119 0.0000 | 1.53 | 7.216 | 25 |
| 38 | Mn 13 | 0.0161 −0.0119 −0.0000 | 1.71 | 6.750 | 25 |
| 39 | Mn 13 | 0.0038 0.0000 −0.0196 | 0.51 | 3.670 | 25 |
| 40 | Mn 15 | −0.0161 −0.0119 0.0000 | 0.72 | 3.885 | 25 |
| 41 | Mn 15 | 0.0161 −0.0119 −0.0000 | 0.65 | 4.197 | 25 |
| 42 | Mn 15 | 0.0038 0.0000 −0.0196 | 1.01 | 5.508 | 25 |
| 43 | Se 21 | −0.0161 −0.0119 0.0000 | 1.91 | 8.396 | 25 |
| 44 | Se 21 | 0.0161 −0.0119 −0.0000 | 1.36 | 6.287 | 25 |
| 45 | Se 21 | 0.0038 0.0000 −0.0196 | 1.58 | 6.744 | 25 |
| 46 | Se 23 | −0.0161 −0.0119 0.0000 | 0.29 | 10.112 | 25 |
| 47 | Se 23 | 0.0161 −0.0119 −0.0000 | 1.29 | 6.113 | 25 |
| 48 | Se 23 | 0.0038 0.0000 −0.0196 | 0.76 | 4.640 | 25 |
| 49 | Se 25 | −0.0161 −0.0119 0.0000 | 1.43 | 9.623 | 25 |
| 50 | Se 25 | 0.0161 −0.0119 −0.0000 | 1.85 | 3.097 | 25 |
| 51 | Se 25 | 0.0038 0.0000 −0.0196 | 1.51 | 5.121 | 25 |
| 52 | Se 29 | −0.0161 −0.0119 0.0000 | 3.60 | 10.547 | 25 |
| 53 | Se 29 | 0.0161 −0.0119 −0.0000 | 0.75 | 4.227 | 25 |
| 54 | Se 29 | 0.0038 0.0000 −0.0196 | 1.28 | 5.029 | 25 |

## The run that the report quotes

```
DAV:  19    -0.510533164736E+03    0.28417E-04   -0.31264E-04 12296   0.832E-02    0.296E-02
DAV:  20    -0.510533184911E+03   -0.20174E-04   -0.12457E-04 11768   0.770E-02    0.979E-03
DAV:  21    -0.510533196175E+03   -0.11264E-04   -0.59474E-05 10056   0.319E-02    0.544E-03
DAV:  22    -0.510533193942E+03    0.22324E-05   -0.15449E-05  6592   0.257E-02    0.310E-03
DAV:  23    -0.510533207785E+03   -0.13842E-04   -0.70541E-06  6280   0.160E-02    0.143E-03
DAV:  24    -0.510533210359E+03   -0.25743E-05   -0.30821E-06  6048   0.162E-02    0.772E-04
DAV:  25    -0.510533211088E+03   -0.72872E-06   -0.16085E-06  6016   0.901E-03
   1 F= -.51053321E+03 E0= -.51053321E+03  d E =-.175766E-13  mag=    40.0000
```

```
  FREE ENERGIE OF THE ION-ELECTRON SYSTEM (eV)
  ---------------------------------------------------
  free  energy   TOTEN  =      -510.53321109 eV

  energy  without entropy=     -510.53321109  energy(sigma->0) =     -510.53321109
 POSITION                                       TOTAL-FORCE (eV/Angst)
 -----------------------------------------------------------------------------------
     -1.94563      8.58195      4.26638         0.009978     -0.009243     -0.006328
     -1.94563      3.41099      4.26638         0.021613     -0.027157     -0.008689
     -6.77365      5.99647      4.73761        -0.244375      0.093591     -0.083724
      0.19601      5.99647      4.72701         0.002960     -0.027397      0.011595
     -3.75415      6.24105      4.59597        -0.060383      0.013465      0.002098
      3.21552      6.24105      4.58537        -0.001825     -0.019792      0.005737
      2.00453      3.65557      4.39742        -0.005609     -0.006038      0.000337
     -4.96513      3.65557      4.40802        -0.003659      0.060200      0.022690
     -5.22149      5.32481      5.32586         0.412499     -0.263335      0.080374
      1.76424      5.31289      5.31523        -0.028846      0.015959      0.025163
     -3.51385      7.89837      3.67816         0.027542     -0.036211     -0.010143
     -3.51385      2.72741      3.67816        -0.039592      0.054435      0.003202
     -1.80779      5.37462      4.89129        -0.030915      0.013755     -0.011633
      5.16187      5.37462      4.88068        -0.058516     -0.002735     -0.015684
     -7.02823      5.28793      8.93194         0.002203     -0.020401     -0.000110
     -0.05856      5.28793      8.92133        -0.001171     -0.008221     -0.005295
     -1.69105      7.87341      0.07205         0.007022     -0.014362      0.011525
     -1.69105      2.70245      0.07205        -0.004739     -0.000326      0.002105
      0.05818      2.78914      4.10210        -0.008688      0.069750     -0.006152
      0.05818      7.96010      4.10210         0.025333      0.008017      0.015999
      3.61268      4.29307      1.52639         0.005479      0.012732      0.010396
     -3.35699      4.29307      1.53699         0.003713      0.013050      0.009752
     -1.90563      6.38692      7.41113        -0.057749     -0.077991     -0.012636
     -1.90563      1.21596      7.41113        -0.052018     -0.074611     -0.027099
     -1.93414      6.17564      2.06271        -0.052176      0.027569      0.008965
      5.03553      6.17564      2.05211        -0.048891      0.024637      0.014247
      0.15602      3.80144      1.58226         0.054686     -0.071695      0.024346
      0.15602      8.97240      1.58226         0.055511     -0.071643      0.018644
      3.55750      4.53032      7.18499         0.048270      0.056548      0.021290
     -3.41217      4.53032      7.19559         0.036690      0.068497      0.014943
     -5.36229      6.87855      7.46700        -0.005124      0.004591     -0.019358
      1.60738      6.87855      7.45639         0.000518      0.013455     -0.020882
      1.66256      1.94484      1.79779        -0.050790      0.052960     -0.019574
      1.66256      7.11580      1.79779        -0.048873      0.054443     -0.024652
      0.18453      3.59016      6.93068         0.045621      0.034938     -0.015488
      0.18453      8.76112      6.93068         0.044301      0.038566     -0.015962
 -----------------------------------------------------------------------------------
    total drift:                                0.000313      0.001493     -0.000218
```

## Frequencies at the wave vectors that the supercell holds, in THz

(0.500, 0.500, 0.000): 1.48 1.48 1.92 1.92 2.14 2.14 2.34 2.34 2.60 2.60 2.80 2.80 2.90 2.90 3.14 3.14 3.52 3.52 3.88 3.88 4.18 4.18 4.50 4.50 4.82 4.82 4.98 4.98 5.50 5.50 6.11 6.11 6.25 6.25 6.90 6.90 7.15 7.15 7.68 7.68 7.76 7.76 8.04 8.04 9.83 9.83 11.02 11.02 13.68 13.68 17.41 17.41 20.11 20.11

Further known sources of error: the form of the fit or interpolation; the mesh of k-points or wave vectors.
